# Phonons of S12 in DFT: Dy3V3Pb2F32

Calculated with VASP (r²SCAN+rVV10) and phonopy.

## The displacements

| Run | Atom | Displacement (Å) | Energy above the undisplaced cell (meV) | Restoring force over displacement (eV/Å²) | Electronic steps |
| --- | --- | --- | --- | --- | --- |
| 1 | F 1 | −0.0106 −0.0170 −0.0000 | 2.58 | 13.944 | 13 |
| 2 | F 1 | −0.0137 0.0146 −0.0000 | 3.35 | 15.388 | 13 |
| 3 | F 1 | 0.0002 0.0005 −0.0200 | 2.06 | 10.913 | 13 |
| 4 | F 3 | −0.0106 −0.0170 −0.0000 | 1.23 | 6.176 | 13 |
| 5 | F 3 | −0.0137 0.0146 −0.0000 | 1.50 | 7.320 | 13 |
| 6 | F 3 | 0.0002 0.0005 −0.0200 | 1.26 | 6.271 | 13 |
| 7 | F 5 | −0.0106 −0.0170 −0.0000 | 1.07 | 5.455 | 13 |
| 8 | F 5 | −0.0137 0.0146 −0.0000 | 1.74 | 8.543 | 13 |
| 9 | F 5 | 0.0002 0.0005 −0.0200 | 1.74 | 8.553 | 13 |
| 10 | F 7 | −0.0106 −0.0170 −0.0000 | 0.64 | 3.580 | 15 |
| 11 | F 7 | −0.0137 0.0146 −0.0000 | 3.85 | 18.605 | 15 |
| 12 | F 7 | 0.0002 0.0005 −0.0200 | 2.77 | 13.683 | 13 |
| 13 | F 9 | −0.0106 −0.0170 −0.0000 | 0.89 | 4.204 | 13 |
| 14 | F 9 | −0.0137 0.0146 −0.0000 | 1.88 | 9.781 | 13 |
| 15 | F 9 | 0.0002 0.0005 −0.0200 | 2.06 | 9.851 | 13 |
| 16 | F 11 | −0.0106 −0.0170 −0.0000 | 0.72 | 3.443 | 13 |
| 17 | F 11 | −0.0137 0.0146 −0.0000 | 2.07 | 10.264 | 13 |
| 18 | F 11 | 0.0002 0.0005 −0.0200 | 1.62 | 8.497 | 13 |
| 19 | F 13 | −0.0106 −0.0170 −0.0000 | 2.69 | 13.066 | 13 |
| 20 | F 13 | −0.0137 0.0146 −0.0000 | 1.38 | 6.714 | 15 |
| 21 | F 13 | 0.0002 0.0005 −0.0200 | 0.86 | 4.392 | 13 |
| 22 | F 15 | −0.0106 −0.0170 −0.0000 | 0.92 | 4.860 | 15 |
| 23 | F 15 | −0.0137 0.0146 −0.0000 | 4.31 | 22.031 | 15 |
| 24 | F 15 | 0.0002 0.0005 −0.0200 | 1.70 | 8.369 | 13 |
| 25 | F 17 | −0.0106 −0.0170 −0.0000 | 1.29 | 6.285 | 13 |
| 26 | F 17 | −0.0137 0.0146 −0.0000 | 0.97 | 4.961 | 13 |
| 27 | F 17 | 0.0002 0.0005 −0.0200 | 3.40 | 17.021 | 13 |
| 28 | F 19 | −0.0106 −0.0170 −0.0000 | 0.95 | 4.782 | 13 |
| 29 | F 19 | −0.0137 0.0146 −0.0000 | 1.26 | 6.484 | 13 |
| 30 | F 19 | 0.0002 0.0005 −0.0200 | 1.18 | 5.992 | 13 |
| 31 | F 21 | −0.0106 −0.0170 −0.0000 | 0.39 | 3.587 | 13 |
| 32 | F 21 | −0.0137 0.0146 −0.0000 | 3.99 | 19.146 | 13 |
| 33 | F 21 | 0.0002 0.0005 −0.0200 | 3.00 | 15.788 | 13 |
| 34 | F 23 | −0.0106 −0.0170 −0.0000 | 1.62 | 8.064 | 13 |
| 35 | F 23 | −0.0137 0.0146 −0.0000 | 0.91 | 4.432 | 13 |
| 36 | F 23 | 0.0002 0.0005 −0.0200 | 1.69 | 8.687 | 13 |
| 37 | F 25 | −0.0106 −0.0170 −0.0000 | 2.86 | 13.801 | 13 |
| 38 | F 25 | −0.0137 0.0146 −0.0000 | 0.92 | 4.498 | 13 |
| 39 | F 25 | 0.0002 0.0005 −0.0200 | 0.86 | 4.478 | 13 |
| 40 | F 27 | −0.0106 −0.0170 −0.0000 | 3.26 | 16.140 | 13 |
| 41 | F 27 | −0.0137 0.0146 −0.0000 | 1.31 | 7.145 | 13 |
| 42 | F 27 | 0.0002 0.0005 −0.0200 | 2.01 | 10.448 | 13 |
| 43 | F 29 | −0.0106 −0.0170 −0.0000 | 0.90 | 4.799 | 13 |
| 44 | F 29 | −0.0137 0.0146 −0.0000 | 1.86 | 9.227 | 13 |
| 45 | F 29 | 0.0002 0.0005 −0.0200 | 2.23 | 10.883 | 13 |
| 46 | F 31 | −0.0106 −0.0170 −0.0000 | 3.98 | 19.453 | 13 |
| 47 | F 31 | −0.0137 0.0146 −0.0000 | 1.38 | 7.581 | 13 |
| 48 | F 31 | 0.0002 0.0005 −0.0200 | 1.17 | 5.714 | 13 |
| 49 | F 33 | −0.0106 −0.0170 −0.0000 | 2.72 | 14.488 | 13 |
| 50 | F 33 | −0.0137 0.0146 −0.0000 | 2.22 | 10.551 | 15 |
| 51 | F 33 | 0.0002 0.0005 −0.0200 | 2.09 | 11.550 | 13 |
| 52 | F 35 | −0.0106 −0.0170 −0.0000 | 1.02 | 4.796 | 13 |
| 53 | F 35 | −0.0137 0.0146 −0.0000 | 1.78 | 9.225 | 13 |
| 54 | F 35 | 0.0002 0.0005 −0.0200 | 2.04 | 10.255 | 13 |
| 55 | F 37 | −0.0106 −0.0170 −0.0000 | 1.36 | 7.555 | 13 |
| 56 | F 37 | −0.0137 0.0146 −0.0000 | 1.81 | 9.557 | 13 |
| 57 | F 37 | 0.0002 0.0005 −0.0200 | 2.12 | 10.788 | 13 |
| 58 | F 39 | −0.0106 −0.0170 −0.0000 | 1.70 | 8.137 | 13 |
| 59 | F 39 | −0.0137 0.0146 −0.0000 | 1.11 | 5.251 | 15 |
| 60 | F 39 | 0.0002 0.0005 −0.0200 | 2.05 | 10.102 | 13 |
| 61 | F 41 | −0.0106 −0.0170 −0.0000 | 2.89 | 14.118 | 13 |
| 62 | F 41 | −0.0137 0.0146 −0.0000 | 0.73 | 3.593 | 13 |
| 63 | F 41 | 0.0002 0.0005 −0.0200 | 1.05 | 5.209 | 13 |
| 64 | F 43 | −0.0106 −0.0170 −0.0000 | 4.11 | 19.185 | 13 |
| 65 | F 43 | −0.0137 0.0146 −0.0000 | 2.96 | 15.084 | 13 |
| 66 | F 43 | 0.0002 0.0005 −0.0200 | 1.39 | 6.679 | 13 |
| 67 | F 45 | −0.0106 −0.0170 −0.0000 | 1.60 | 7.660 | 13 |
| 68 | F 45 | −0.0137 0.0146 −0.0000 | 2.47 | 12.589 | 13 |
| 69 | F 45 | 0.0002 0.0005 −0.0200 | 1.17 | 5.821 | 13 |
| 70 | F 47 | −0.0106 −0.0170 −0.0000 | 0.76 | 4.446 | 13 |
| 71 | F 47 | −0.0137 0.0146 −0.0000 | 2.61 | 12.701 | 15 |
| 72 | F 47 | 0.0002 0.0005 −0.0200 | 1.25 | 6.454 | 13 |
| 73 | F 49 | −0.0106 −0.0170 −0.0000 | 4.12 | 20.505 | 13 |
| 74 | F 49 | −0.0137 0.0146 −0.0000 | 1.05 | 5.277 | 13 |
| 75 | F 49 | 0.0002 0.0005 −0.0200 | 1.15 | 5.740 | 15 |
| 76 | F 51 | −0.0106 −0.0170 −0.0000 | 0.65 | 3.528 | 13 |
| 77 | F 51 | −0.0137 0.0146 −0.0000 | 1.69 | 8.272 | 13 |
| 78 | F 51 | 0.0002 0.0005 −0.0200 | 1.63 | 8.451 | 13 |
| 79 | F 53 | −0.0106 −0.0170 −0.0000 | 3.13 | 15.565 | 15 |
| 80 | F 53 | −0.0137 0.0146 −0.0000 | 2.01 | 10.204 | 13 |
| 81 | F 53 | 0.0002 0.0005 −0.0200 | 1.43 | 6.958 | 13 |
| 82 | F 55 | −0.0106 −0.0170 −0.0000 | 1.51 | 7.030 | 15 |
| 83 | F 55 | −0.0137 0.0146 −0.0000 | 0.92 | 3.844 | 15 |
| 84 | F 55 | 0.0002 0.0005 −0.0200 | 5.53 | 27.246 | 13 |
| 85 | F 57 | −0.0106 −0.0170 −0.0000 | 1.31 | 6.228 | 13 |
| 86 | F 57 | −0.0137 0.0146 −0.0000 | 1.01 | 5.591 | 13 |
| 87 | F 57 | 0.0002 0.0005 −0.0200 | 1.16 | 5.766 | 13 |
| 88 | F 59 | −0.0106 −0.0170 −0.0000 | 0.77 | 3.827 | 15 |
| 89 | F 59 | −0.0137 0.0146 −0.0000 | 1.02 | 5.734 | 15 |
| 90 | F 59 | 0.0002 0.0005 −0.0200 | 2.13 | 10.665 | 13 |
| 91 | F 61 | −0.0106 −0.0170 −0.0000 | 2.33 | 11.661 | 13 |
| 92 | F 61 | −0.0137 0.0146 −0.0000 | 0.85 | 4.237 | 13 |
| 93 | F 61 | 0.0002 0.0005 −0.0200 | 1.86 | 9.154 | 13 |
| 94 | F 63 | −0.0106 −0.0170 −0.0000 | 2.82 | 13.807 | 13 |
| 95 | F 63 | −0.0137 0.0146 −0.0000 | 0.61 | 2.796 | 15 |
| 96 | F 63 | 0.0002 0.0005 −0.0200 | 0.78 | 4.006 | 13 |
| 97 | V 65 | −0.0106 −0.0170 −0.0000 | 8.69 | 42.980 | 15 |
| 98 | V 65 | −0.0137 0.0146 −0.0000 | 8.67 | 43.315 | 13 |
| 99 | V 65 | 0.0002 0.0005 −0.0200 | 8.79 | 43.116 | 13 |
| 100 | V 67 | −0.0106 −0.0170 −0.0000 | 9.24 | 46.232 | 13 |
| 101 | V 67 | −0.0137 0.0146 −0.0000 | 9.00 | 44.795 | 13 |
| 102 | V 67 | 0.0002 0.0005 −0.0200 | 8.60 | 43.916 | 13 |
| 103 | V 69 | −0.0106 −0.0170 −0.0000 | 7.60 | 38.187 | 13 |
| 104 | V 69 | −0.0137 0.0146 −0.0000 | 8.34 | 41.553 | 13 |
| 105 | V 69 | 0.0002 0.0005 −0.0200 | 9.68 | 48.801 | 15 |
| 106 | Dy 71 | −0.0106 −0.0170 −0.0000 | 3.00 | 14.709 | 13 |
| 107 | Dy 71 | −0.0137 0.0146 −0.0000 | 3.17 | 15.951 | 40 |
| 108 | Dy 71 | 0.0002 0.0005 −0.0200 | 3.25 | 16.446 | 13 |
| 109 | Dy 73 | −0.0106 −0.0170 −0.0000 | 3.14 | 15.155 | 13 |
| 110 | Dy 73 | −0.0137 0.0146 −0.0000 | 2.66 | 13.557 | 13 |
| 111 | Dy 73 | 0.0002 0.0005 −0.0200 | 3.42 | 16.316 | 13 |
| 112 | Dy 75 | −0.0106 −0.0170 −0.0000 | 2.39 | 11.719 | 13 |
| 113 | Dy 75 | −0.0137 0.0146 −0.0000 | 3.67 | 17.789 | 15 |
| 114 | Dy 75 | 0.0002 0.0005 −0.0200 | 3.39 | 16.682 | 13 |
| 115 | Pb 77 | −0.0106 −0.0170 −0.0000 | 5.27 | 26.714 | 13 |
| 116 | Pb 77 | −0.0137 0.0146 −0.0000 | 5.24 | 26.228 | 13 |
| 117 | Pb 77 | 0.0002 0.0005 −0.0200 | 4.17 | 20.568 | 40 |
| 118 | Pb 79 | −0.0106 −0.0170 −0.0000 | 5.64 | 28.410 | 13 |
| 119 | Pb 79 | −0.0137 0.0146 −0.0000 | 3.72 | 18.509 | 13 |
| 120 | Pb 79 | 0.0002 0.0005 −0.0200 | 5.26 | 26.250 | 13 |
| 121 | F 1 | 0.0106 0.0170 0.0000 | 2.91 | 13.475 | 13 |
| 122 | F 1 | 0.0137 −0.0146 0.0000 | 2.96 | 16.167 | 13 |
| 123 | F 1 | −0.0002 −0.0005 0.0200 | 2.22 | 10.498 | 13 |
| 124 | F 3 | 0.0106 0.0170 0.0000 | 1.21 | 5.955 | 13 |
| 125 | F 3 | 0.0137 −0.0146 0.0000 | 1.52 | 7.761 | 13 |
| 126 | F 3 | −0.0002 −0.0005 0.0200 | 1.23 | 6.167 | 15 |
| 127 | F 5 | 0.0106 0.0170 0.0000 | 1.11 | 5.412 | 13 |
| 128 | F 5 | 0.0137 −0.0146 0.0000 | 1.57 | 7.993 | 13 |
| 129 | F 5 | −0.0002 −0.0005 0.0200 | 1.82 | 9.271 | 13 |
| 130 | F 7 | 0.0106 0.0170 0.0000 | 0.78 | 3.489 | 13 |
| 131 | F 7 | 0.0137 −0.0146 0.0000 | 3.83 | 19.744 | 13 |
| 132 | F 7 | −0.0002 −0.0005 0.0200 | 2.80 | 14.136 | 13 |
| 133 | F 9 | 0.0106 0.0170 0.0000 | 0.85 | 4.321 | 13 |
| 134 | F 9 | 0.0137 −0.0146 0.0000 | 2.06 | 9.958 | 13 |
| 135 | F 9 | −0.0002 −0.0005 0.0200 | 2.01 | 10.440 | 13 |
| 136 | F 11 | 0.0106 0.0170 0.0000 | 0.60 | 3.261 | 15 |
| 137 | F 11 | 0.0137 −0.0146 0.0000 | 1.98 | 10.020 | 13 |
| 138 | F 11 | −0.0002 −0.0005 0.0200 | 1.72 | 8.144 | 13 |
| 139 | F 13 | 0.0106 0.0170 0.0000 | 2.51 | 12.771 | 15 |
| 140 | F 13 | 0.0137 −0.0146 0.0000 | 1.41 | 7.091 | 13 |
| 141 | F 13 | −0.0002 −0.0005 0.0200 | 0.86 | 4.296 | 13 |
| 142 | F 15 | 0.0106 0.0170 0.0000 | 1.05 | 4.889 | 13 |
| 143 | F 15 | 0.0137 −0.0146 0.0000 | 4.26 | 20.644 | 13 |
| 144 | F 15 | −0.0002 −0.0005 0.0200 | 1.64 | 8.285 | 13 |
| 145 | F 17 | 0.0106 0.0170 0.0000 | 1.24 | 6.239 | 15 |
| 146 | F 17 | 0.0137 −0.0146 0.0000 | 1.01 | 4.950 | 13 |
| 147 | F 17 | −0.0002 −0.0005 0.0200 | 3.16 | 15.821 | 13 |
| 148 | F 19 | 0.0106 0.0170 0.0000 | 0.96 | 4.776 | 13 |
| 149 | F 19 | 0.0137 −0.0146 0.0000 | 1.31 | 6.272 | 15 |
| 150 | F 19 | −0.0002 −0.0005 0.0200 | 1.22 | 6.074 | 15 |
| 151 | F 21 | 0.0106 0.0170 0.0000 | 1.04 | 3.584 | 15 |
| 152 | F 21 | 0.0137 −0.0146 0.0000 | 3.41 | 18.007 | 13 |
| 153 | F 21 | −0.0002 −0.0005 0.0200 | 3.16 | 15.092 | 13 |
| 154 | F 23 | 0.0106 0.0170 0.0000 | 1.63 | 8.219 | 13 |
| 155 | F 23 | 0.0137 −0.0146 0.0000 | 0.89 | 4.518 | 13 |
| 156 | F 23 | −0.0002 −0.0005 0.0200 | 1.74 | 8.368 | 15 |
| 157 | F 25 | 0.0106 0.0170 0.0000 | 2.50 | 12.971 | 13 |
| 158 | F 25 | 0.0137 −0.0146 0.0000 | 0.84 | 4.309 | 13 |
| 159 | F 25 | −0.0002 −0.0005 0.0200 | 0.96 | 4.526 | 15 |
| 160 | F 27 | 0.0106 0.0170 0.0000 | 3.07 | 15.546 | 13 |
| 161 | F 27 | 0.0137 −0.0146 0.0000 | 1.58 | 7.197 | 15 |
| 162 | F 27 | −0.0002 −0.0005 0.0200 | 2.22 | 10.632 | 13 |
| 163 | F 29 | 0.0106 0.0170 0.0000 | 1.04 | 4.752 | 15 |
| 164 | F 29 | 0.0137 −0.0146 0.0000 | 1.94 | 9.857 | 13 |
| 165 | F 29 | −0.0002 −0.0005 0.0200 | 2.29 | 11.713 | 13 |
| 166 | F 31 | 0.0106 0.0170 0.0000 | 4.16 | 21.216 | 15 |
| 167 | F 31 | 0.0137 −0.0146 0.0000 | 1.69 | 7.720 | 13 |
| 168 | F 31 | −0.0002 −0.0005 0.0200 | 1.07 | 5.429 | 13 |
| 169 | F 33 | 0.0106 0.0170 0.0000 | 2.90 | 13.539 | 15 |
| 170 | F 33 | 0.0137 −0.0146 0.0000 | 2.09 | 10.785 | 13 |
| 171 | F 33 | −0.0002 −0.0005 0.0200 | 2.49 | 11.216 | 15 |
| 172 | F 35 | 0.0106 0.0170 0.0000 | 0.85 | 4.696 | 13 |
| 173 | F 35 | 0.0137 −0.0146 0.0000 | 1.87 | 8.957 | 13 |
| 174 | F 35 | −0.0002 −0.0005 0.0200 | 2.07 | 10.107 | 15 |
| 175 | F 37 | 0.0106 0.0170 0.0000 | 1.75 | 7.753 | 13 |
| 176 | F 37 | 0.0137 −0.0146 0.0000 | 1.88 | 8.964 | 13 |
| 177 | F 37 | −0.0002 −0.0005 0.0200 | 2.24 | 11.038 | 13 |
| 178 | F 39 | 0.0106 0.0170 0.0000 | 1.68 | 8.582 | 13 |
| 179 | F 39 | 0.0137 −0.0146 0.0000 | 0.98 | 5.129 | 13 |
| 180 | F 39 | −0.0002 −0.0005 0.0200 | 1.96 | 9.857 | 15 |
| 181 | F 41 | 0.0106 0.0170 0.0000 | 2.95 | 15.111 | 13 |
| 182 | F 41 | 0.0137 −0.0146 0.0000 | 0.72 | 3.680 | 13 |
| 183 | F 41 | −0.0002 −0.0005 0.0200 | 1.00 | 5.105 | 13 |
| 184 | F 43 | 0.0106 0.0170 0.0000 | 3.86 | 20.533 | 13 |
| 185 | F 43 | 0.0137 −0.0146 0.0000 | 2.97 | 14.539 | 13 |
| 186 | F 43 | −0.0002 −0.0005 0.0200 | 1.28 | 6.722 | 13 |
| 187 | F 45 | 0.0106 0.0170 0.0000 | 1.55 | 8.004 | 13 |
| 188 | F 45 | 0.0137 −0.0146 0.0000 | 2.72 | 13.460 | 13 |
| 189 | F 45 | −0.0002 −0.0005 0.0200 | 1.14 | 5.629 | 15 |
| 190 | F 47 | 0.0106 0.0170 0.0000 | 1.01 | 4.407 | 13 |
| 191 | F 47 | 0.0137 −0.0146 0.0000 | 2.74 | 13.966 | 15 |
| 192 | F 47 | −0.0002 −0.0005 0.0200 | 1.29 | 6.204 | 13 |
| 193 | F 49 | 0.0106 0.0170 0.0000 | 4.42 | 22.227 | 13 |
| 194 | F 49 | 0.0137 −0.0146 0.0000 | 1.06 | 5.284 | 13 |
| 195 | F 49 | −0.0002 −0.0005 0.0200 | 1.19 | 5.798 | 13 |
| 196 | F 51 | 0.0106 0.0170 0.0000 | 0.76 | 3.436 | 15 |
| 197 | F 51 | 0.0137 −0.0146 0.0000 | 1.68 | 8.554 | 13 |
| 198 | F 51 | −0.0002 −0.0005 0.0200 | 1.81 | 8.731 | 13 |
| 199 | F 53 | 0.0106 0.0170 0.0000 | 2.90 | 14.493 | 13 |
| 200 | F 53 | 0.0137 −0.0146 0.0000 | 2.08 | 10.237 | 13 |
| 201 | F 53 | −0.0002 −0.0005 0.0200 | 1.38 | 7.084 | 13 |
| 202 | F 55 | 0.0106 0.0170 0.0000 | 1.34 | 7.260 | 13 |
| 203 | F 55 | 0.0137 −0.0146 0.0000 | 0.62 | 3.815 | 13 |
| 204 | F 55 | −0.0002 −0.0005 0.0200 | 5.80 | 29.547 | 12 |
| 205 | F 57 | 0.0106 0.0170 0.0000 | 1.21 | 6.357 | 13 |
| 206 | F 57 | 0.0137 −0.0146 0.0000 | 1.21 | 5.473 | 13 |
| 207 | F 57 | −0.0002 −0.0005 0.0200 | 1.13 | 5.642 | 13 |
| 208 | F 59 | 0.0106 0.0170 0.0000 | 0.77 | 3.757 | 13 |
| 209 | F 59 | 0.0137 −0.0146 0.0000 | 1.24 | 5.565 | 13 |
| 210 | F 59 | −0.0002 −0.0005 0.0200 | 2.06 | 10.284 | 13 |
| 211 | F 61 | 0.0106 0.0170 0.0000 | 2.23 | 10.844 | 15 |
| 212 | F 61 | 0.0137 −0.0146 0.0000 | 0.92 | 4.421 | 13 |
| 213 | F 61 | −0.0002 −0.0005 0.0200 | 1.85 | 9.247 | 13 |
| 214 | F 63 | 0.0106 0.0170 0.0000 | 2.77 | 14.065 | 13 |
| 215 | F 63 | 0.0137 −0.0146 0.0000 | 0.48 | 2.704 | 13 |
| 216 | F 63 | −0.0002 −0.0005 0.0200 | 0.83 | 4.045 | 13 |
| 217 | V 65 | 0.0106 0.0170 0.0000 | 8.38 | 42.372 | 13 |
| 218 | V 65 | 0.0137 −0.0146 0.0000 | 8.75 | 43.815 | 13 |
| 219 | V 65 | −0.0002 −0.0005 0.0200 | 8.47 | 43.191 | 15 |
| 220 | V 67 | 0.0106 0.0170 0.0000 | 9.26 | 46.298 | 13 |
| 221 | V 67 | 0.0137 −0.0146 0.0000 | 8.78 | 44.130 | 13 |
| 222 | V 67 | −0.0002 −0.0005 0.0200 | 8.98 | 44.035 | 13 |
| 223 | V 69 | 0.0106 0.0170 0.0000 | 7.39 | 36.804 | 15 |
| 224 | V 69 | 0.0137 −0.0146 0.0000 | 8.33 | 41.787 | 13 |
| 225 | V 69 | −0.0002 −0.0005 0.0200 | 9.56 | 47.399 | 13 |
| 226 | Dy 71 | 0.0106 0.0170 0.0000 | 2.88 | 14.566 | 15 |
| 227 | Dy 71 | 0.0137 −0.0146 0.0000 | 3.24 | 15.974 | 40 |
| 228 | Dy 71 | −0.0002 −0.0005 0.0200 | 3.41 | 16.820 | 15 |
| 229 | Dy 73 | 0.0106 0.0170 0.0000 | 3.00 | 15.344 | 15 |
| 230 | Dy 73 | 0.0137 −0.0146 0.0000 | 2.77 | 13.454 | 15 |
| 231 | Dy 73 | −0.0002 −0.0005 0.0200 | 3.06 | 16.121 | 15 |
| 232 | Dy 75 | 0.0106 0.0170 0.0000 | 2.31 | 11.747 | 13 |
| 233 | Dy 75 | 0.0137 −0.0146 0.0000 | 3.46 | 17.746 | 13 |
| 234 | Dy 75 | −0.0002 −0.0005 0.0200 | 3.25 | 16.464 | 13 |
| 235 | Pb 77 | 0.0106 0.0170 0.0000 | 5.49 | 27.022 | 15 |
| 236 | Pb 77 | 0.0137 −0.0146 0.0000 | 5.17 | 25.851 | 13 |
| 237 | Pb 77 | −0.0002 −0.0005 0.0200 | 3.98 | 20.131 | 40 |
| 238 | Pb 79 | 0.0106 0.0170 0.0000 | 5.63 | 27.971 | 15 |
| 239 | Pb 79 | 0.0137 −0.0146 0.0000 | 3.67 | 18.442 | 13 |
| 240 | Pb 79 | −0.0002 −0.0005 0.0200 | 5.21 | 26.076 | 13 |

## The run that the report quotes

```
DAV:   9    -0.942815813355E+03    0.40404E-04   -0.21330E-04 11936   0.145E-01    0.462E-02
DAV:  10    -0.942815781191E+03    0.32163E-04   -0.53041E-05  9960   0.869E-02    0.168E-02
DAV:  11    -0.942815761274E+03    0.19918E-04   -0.34491E-05  9384   0.417E-02    0.824E-03
DAV:  12    -0.942815760088E+03    0.11860E-05   -0.29241E-05  9304   0.302E-02    0.755E-03
DAV:  13    -0.942815756800E+03    0.32880E-05   -0.14274E-06  4480   0.146E-02    0.429E-03
DAV:  14    -0.942815747777E+03    0.90223E-05   -0.12126E-06  4432   0.161E-02    0.187E-03
DAV:  15    -0.942815747208E+03    0.56898E-06   -0.31292E-06  4408   0.112E-02
   1 F= -.94281575E+03 E0= -.94281575E+03  d E =-.924945E-31
```

```
  FREE ENERGIE OF THE ION-ELECTRON SYSTEM (eV)
  ---------------------------------------------------
  free  energy   TOTEN  =      -942.81574721 eV

  energy  without entropy=     -942.81574721  energy(sigma->0) =     -942.81574721
 POSITION                                       TOTAL-FORCE (eV/Angst)
 -----------------------------------------------------------------------------------
     -6.65401      3.18966    -10.18032         0.001020     -0.013442     -0.001289
     -5.59713     -3.64202    -10.18633         0.002789     -0.014729      0.000560
     -4.42167     -1.56187     -4.44893        -0.007096      0.001934     -0.007704
     -5.47855      5.26981     -4.44292         0.000125     -0.010391     -0.006472
    -10.29662      0.32353     -2.08614         0.003218     -0.008862      0.016772
     -4.98176      0.33723     -2.07409         0.000460      0.000001      0.001527
     -4.00381     -1.19832    -10.04591         0.004263     -0.005593      0.004305
     -5.06069      5.63336    -10.03990         0.000059     -0.001465      0.002684
     -7.48657      2.63497    -12.50567         0.003032     -0.000093      0.011100
     -2.17171      2.64867    -12.49362         0.006510     -0.002141      0.015317
     -4.05826     -1.59626    -13.14269         0.002920     -0.000431     -0.001882
     -5.11514      5.23543    -13.13668         0.003531     -0.001332     -0.002209
     -2.52088      0.05504     -3.13176        -0.006300     -0.007376      0.002984
     -7.83574      0.04134     -3.14381         0.007896     -0.000913      0.003233
     -8.74430      0.83312     -5.52823        -0.198279      0.057617     -0.124285
     -3.42944      0.84682     -5.51618        -0.010087      0.001797     -0.002457
     -5.76926      1.04616     -4.60414         0.006003      0.002535     -0.008652
     -4.71239     -5.78552     -4.61015         0.074543      0.038780     -0.169818
     -7.57054      3.16488     -4.11833         0.005650      0.004183     -0.003288
     -6.51366     -3.66680     -4.12434        -0.010725      0.012599     -0.005206
     -5.43477      1.04214    -10.02756        -0.002858     -0.017043     -0.003473
     -4.37789     -5.78954    -10.03357         0.008295     -0.023492      0.014254
     -5.85819      2.74535     -0.66730         0.004744      0.001155      0.001405
     -4.80131     -4.08633     -0.67331         0.007806      0.004715      0.008368
     -9.30409      1.10536    -13.81530         0.006739      0.008315      0.001863
     -3.98923      1.11907    -13.80326         0.005547      0.006806     -0.000688
     -1.46977     -1.33008     -9.85920        -0.003010      0.005479     -0.002215
     -6.78463     -1.34379     -9.87125        -0.004678      0.005771     -0.001216
     -1.88919     -1.48686     -5.13818         0.004335     -0.007011     -0.010320
     -7.20405     -1.50057     -5.15022         0.005198     -0.005334     -0.006832
     -6.49720      6.49019     -6.69530        -0.026689     -0.052248     -0.059336
     -5.44032     -0.34149     -6.70131        -0.005527      0.002676      0.001656
     -2.76151     -0.44030     -7.90384        -0.004088     -0.014602     -0.009124
     -8.07637     -0.45401     -7.91588        -0.011497     -0.000638     -0.003609
     -1.70372     -2.64243     -7.63059        -0.004137      0.004488     -0.007537
     -7.01857     -2.65613     -7.64264        -0.001374      0.005331     -0.005332
     -6.09417      0.46964    -12.36057        -0.009538      0.005862      0.004160
     -0.77931      0.48334    -12.34853        -0.010196      0.009343      0.009909
     -4.25647     -2.40675     -7.81516         0.007214     -0.003712     -0.005625
     -5.31334      4.42493     -7.80915         0.005404      0.007550     -0.001015
     -3.87747     -3.74783     -3.20752         0.012501      0.021022      0.006255
     -4.93435      3.08385     -3.20151         0.001423     -0.000019      0.000575
     -2.87344     -3.42020     -9.63569         0.004243     -0.004199      0.005294
     -3.93032      3.41148     -9.62968         0.005576      0.011516      0.006048
     -6.56410      2.03283     -6.70119        -0.004078      0.005931     -0.002188
     -5.50722     -4.79885     -6.70720        -0.015334     -0.008863     -0.054882
     -7.04272      0.37091     -0.66913        -0.003354     -0.005759     -0.000053
     -1.72786      0.38461     -0.65708        -0.005627     -0.007492      0.003709
     -7.90521      1.03699    -10.65774        -0.007166     -0.001179      0.003548
     -2.59035      1.05070    -10.64569        -0.000002      0.001399      0.001641
     -8.42242      2.62480     -1.50933        -0.000168     -0.002899      0.003763
     -3.10756      2.63850     -1.49728        -0.009412      0.001109      0.005299
     -3.55588     -3.80192     -5.69748        -0.016482     -0.035906     -0.059021
     -4.61275      3.02976     -5.69147         0.000175     -0.000413     -0.000506
     -3.26589     -5.18454     -7.75071         0.189125      0.110967     -0.485008
     -4.32276      1.64714     -7.74470         0.009702     -0.000883     -0.004032
     -7.26176      4.87054     -2.15900        -0.001130      0.002416      0.003806
     -6.20489     -1.96114     -2.16501        -0.001373      0.004685      0.003538
     -3.58086     -1.83909     -1.33880        -0.009499      0.006519      0.008824
     -4.63773      4.99259     -1.33279        -0.005354      0.002677      0.004085
     -3.97500     -4.12014    -11.98121        -0.006089     -0.003909      0.008593
     -5.03188      2.71155    -11.97520        -0.003296     -0.001903      0.004996
     -1.29761     -1.78498    -13.73781         0.002623     -0.002180      0.001753
     -6.61246     -1.79868    -13.74985         0.002767     -0.001871      0.001024
     -6.45519      1.79441    -11.17295         0.012306      0.004663     -0.016209
     -5.39831     -5.03727    -11.17896        -0.009632      0.010639     -0.041179
     -2.84360     -1.82501     -8.97116        -0.000597      0.016430     -0.007749
     -8.15846     -1.83871     -8.98321         0.008477     -0.025145     -0.016383
     -3.86736     -5.54965     -6.22241        -0.038251     -0.083178      0.970893
     -4.92448      1.28156     -6.19640         0.000238     -0.003792      0.031887
     -6.63926      1.78478     -2.45283        -0.011350      0.001880     -0.006008
     -5.58239     -5.04690     -2.45884         0.030542     -0.020096     -0.066634
     -2.80733     -3.42153    -13.76978        -0.001749      0.006337     -0.019057
     -3.86421      3.41015    -13.76377        -0.001523      0.007696     -0.015431
     -6.60773      4.20470     -6.03860        -0.000304     -0.010406      0.052055
     -5.55085     -2.62699     -6.04461         0.015920      0.016676      0.063872
     -6.41404      6.04859     -0.28207        -0.000803      0.000596     -0.028343
     -5.35716     -0.78310     -0.28808         0.000735     -0.007109     -0.016134
     -2.68719     -2.03617     -3.27118        -0.002596     -0.008816     -0.002067
     -8.00205     -2.04987     -3.28323        -0.002408      0.006773     -0.001086
 -----------------------------------------------------------------------------------
    total drift:                                0.004725     -0.020598     -0.032754
```

## Frequencies at the wave vectors that the supercell holds, in THz

(0.500, 0.500, 0.000): 1.16 1.38 1.46 1.59 1.70 1.79 1.94 2.00 2.21 2.29 2.36 2.47 2.61 2.66 2.83 2.88 2.97 3.06 3.25 3.28 3.45 3.57 3.67 3.75 3.82 3.94 3.97 4.14 4.24 4.30 4.43 4.51 4.64 4.67 4.73 4.81 4.92 5.14 5.27 5.36 5.47 5.66 5.73 5.82 5.87 6.01 6.08 6.14 6.27 6.59 6.63 6.80 6.88 6.93 7.15 7.16 7.22 7.36 7.56 8.07 8.26 8.31 8.46 8.52 8.65 8.69 8.91 9.00 9.13 9.18 9.24 9.33 9.41 9.54 9.64 9.76 9.83 9.87 9.99 10.04 10.11 10.18 10.28 10.41 10.56 10.74 10.84 11.42 11.58 11.81 11.94 12.03 12.33 12.42 12.87 13.38 13.86 13.98 14.03 14.35 14.46 14.64 14.75 15.24 15.45 15.49 16.43 16.83 18.15 18.92 19.89 20.14 21.80 22.22 22.79 22.92 23.17 23.89 23.98 24.42

Further known sources of error: the phonons' missing dipole–dipole term.
